# A search for the easiest sulfiding for F1-1: NaInAgHgO2

Its self-consistent runs, the preliminary ones and those for corrections included. Energies and band edges depend on the cutoff and k-points, and different programs and functionals share no zero
| Program | Functional | Cutoff (eV) | Cell | Å³/atom | k-points | Energy (eV) | Pressure (GPa) | Largest force (eV/Å) |
| --- | --- | --- | --- | --- | --- | --- | --- | --- |
| VASP | r2scan+rvv10 (spin) | 500 | Ag6Hg2 | 18.303 | 9 | −209.60367 |  | 0.0257 |
| VASP | r2scan+rvv10 | 600 | Ag6Hg2 | 17.900 | 12 | −210.14718 | 0.044 | 0.0015 |
| VASP | r2scan+rvv10 (spin) | 500 | Ag6Hg2 | 17.900 | 24 | −209.84888 |  | 0.0393 |
| VASP | r2scan+rvv10 | 500 | Ag6Hg2 | 17.900 | 24 | −209.84888 |  | 0.0334 |
| VASP | r2scan+rvv10 | 600 | Ag6Hg2 | 17.900 | 40 | −209.99710 | 0.100 | 0.0469 |
| VASP | r2scan+rvv10 (spin) | 500 | Na1In1O2 | 12.319 | 16 | −44.80788 |  | 0.0044 |
| VASP | r2scan+rvv10 | 600 | Na1In1O2 | 12.191 | 10 | −44.80695 | 0.008 | 0.0066 |
| VASP | r2scan+rvv10 | 600 | Na1In1O2 | 12.191 | 58 | −44.80819 | 0.013 | 0.0074 |
| VASP | r2scan+rvv10 | 600 | S1H2 | 650.000 | 1 | −14.82476 | −0.001 | 0.0001 |
| VASP | r2scan+rvv10 | 600 | O1H2 | 650.000 | 1 | −15.06425 | −0.002 | 0.0013 |
| VASP | r2scan+rvv10 | 600 | O1H2 | 650.000 | 1 | −15.06426 | −0.002 | 0.0012 |
| VASP | r2scan+rvv10 (spin) | 500 | Na1In1S2 | 21.059 | 10 | −45.67285 |  | 0.0413 |
| VASP | r2scan+rvv10 | 600 | Na1In1S2 | 20.640 | 8 | −45.62071 | 0.138 | 0.0192 |
| VASP | r2scan+rvv10 | 600 | Na1In1S2 | 20.640 | 35 | −45.68149 | 0.060 | 0.0417 |
| VASP | r2scan+rvv10 (spin) | 500 | Ag8Hg3 | 18.449 | 12 | −296.10036 |  | 0.0938 |
| VASP | r2scan+rvv10 | 600 | Ag8Hg3 | 17.993 | 18 | −296.23884 | −0.061 | 0.0086 |
| VASP | r2scan+rvv10 (spin) | 500 | Ag8Hg3 | 17.993 | 41 | −295.89246 |  | 0.0795 |
| VASP | r2scan+rvv10 | 500 | Ag8Hg3 | 17.993 | 41 | −295.89245 |  | 0.0801 |
| VASP | r2scan+rvv10 | 600 | Ag8Hg3 | 17.993 | 69 | −296.16126 | 0.293 | 0.0738 |
| VASP | r2scan+rvv10 | 600 | Ag8Hg3 | 18.036 | 69 | −296.21781 | 0.015 | 0.0022 |
| VASP | r2scan+rvv10 (spin) | 500 | Ag4Hg1 | 18.189 | 11 | −123.69306 |  | 0.0920 |
| VASP | r2scan+rvv10 | 600 | Ag4Hg1 | 17.770 | 18 | −123.72360 | 0.009 | 0.0055 |
| VASP | r2scan+rvv10 (spin) | 500 | Ag4Hg1 | 17.770 | 42 | −123.62653 |  | 0.0154 |
| VASP | r2scan+rvv10 | 500 | Ag4Hg1 | 17.770 | 42 | −123.62653 |  | 0.0163 |
| VASP | r2scan+rvv10 | 600 | Ag4Hg1 | 17.770 | 75 | −123.74659 | −0.081 | 0.0126 |
| VASP | r2scan+rvv10 (spin) | 500 | Ag8Hg1 | 17.832 | 9 | −198.20646 |  | 0.0385 |
| VASP | r2scan+rvv10 | 600 | Ag8Hg1 | 17.386 | 11 | −198.83191 | 0.036 | 0.0005 |
| VASP | r2scan+rvv10 (spin) | 500 | Ag8Hg1 | 17.386 | 26 | −198.59508 |  | 0.0530 |
| VASP | r2scan+rvv10 | 500 | Ag8Hg1 | 17.386 | 26 | −198.59508 |  | 0.0502 |
| VASP | r2scan+rvv10 | 600 | Ag8Hg1 | 17.386 | 42 | −198.79033 | 0.058 | 0.0717 |
